# Phonons of Al2HgO4 in DFT: YScAl16Hg2O28

Calculated with VASP (r²SCAN+rVV10) and phonopy.

## The displacements

| Run | Atom | Displacement (Å) | Energy above the undisplaced cell (meV) | Restoring force over displacement (eV/Å²) | Electronic steps |
| --- | --- | --- | --- | --- | --- |
| 1 | O 1 | 0.0143 −0.0139 −0.0000 | 1.82 | 9.777 | 9 |
| 2 | O 1 | −0.0158 −0.0067 0.0103 | 4.91 | 22.947 | 9 |
| 3 | O 1 | −0.0115 −0.0130 −0.0099 | 4.81 | 25.067 | 9 |
| 4 | O 8 | 0.0143 −0.0139 −0.0000 | 5.05 | 25.150 | 9 |
| 5 | O 8 | −0.0158 −0.0067 0.0103 | 3.20 | 14.954 | 10 |
| 6 | O 8 | −0.0115 −0.0130 −0.0099 | 2.20 | 10.055 | 10 |
| 7 | O 15 | 0.0143 −0.0139 −0.0000 | 4.80 | 20.879 | 9 |
| 8 | O 15 | −0.0158 −0.0067 0.0103 | 3.16 | 16.505 | 10 |
| 9 | O 15 | −0.0115 −0.0130 −0.0099 | 3.99 | 20.216 | 10 |
| 10 | O 43 | 0.0143 −0.0139 −0.0000 | 4.15 | 20.762 | 9 |
| 11 | O 43 | −0.0158 −0.0067 0.0103 | 3.65 | 16.738 | 10 |
| 12 | O 43 | −0.0115 −0.0130 −0.0099 | 3.73 | 19.972 | 10 |
| 13 | Al 57 | 0.0143 −0.0139 −0.0000 | 4.02 | 19.942 | 9 |
| 14 | Al 57 | −0.0158 −0.0067 0.0103 | 4.40 | 20.889 | 10 |
| 15 | Al 57 | −0.0115 −0.0130 −0.0099 | 4.06 | 20.716 | 10 |
| 16 | Al 64 | 0.0143 −0.0139 −0.0000 | 4.12 | 20.548 | 9 |
| 17 | Al 64 | −0.0158 −0.0067 0.0103 | 4.29 | 20.794 | 10 |
| 18 | Al 64 | −0.0115 −0.0130 −0.0099 | 4.05 | 20.552 | 9 |
| 19 | Hg 85 | 0.0143 −0.0139 −0.0000 | 8.02 | 39.654 | 10 |
| 20 | Hg 85 | −0.0158 −0.0067 0.0103 | 2.23 | 10.709 | 9 |
| 21 | Hg 85 | −0.0115 −0.0130 −0.0099 | 1.24 | 5.729 | 9 |
| 22 | Hg 92 | 0.0143 −0.0139 −0.0000 | 1.25 | 5.774 | 9 |
| 23 | Hg 92 | −0.0158 −0.0067 0.0103 | 5.39 | 26.490 | 9 |
| 24 | Hg 92 | −0.0115 −0.0130 −0.0099 | 7.14 | 35.249 | 9 |
| 25 | O 1 | −0.0143 0.0139 0.0000 | 2.21 | 9.481 | 10 |
| 26 | O 1 | 0.0158 0.0067 −0.0103 | 4.48 | 23.138 | 10 |
| 27 | O 1 | 0.0115 0.0130 0.0099 | 5.18 | 24.021 | 10 |
| 28 | O 8 | −0.0143 0.0139 0.0000 | 5.51 | 26.763 | 10 |
| 29 | O 8 | 0.0158 0.0067 −0.0103 | 3.17 | 15.993 | 9 |
| 30 | O 8 | 0.0115 0.0130 0.0099 | 2.11 | 10.556 | 10 |
| 31 | O 15 | −0.0143 0.0139 0.0000 | 3.71 | 20.717 | 10 |
| 32 | O 15 | 0.0158 0.0067 −0.0103 | 3.48 | 15.799 | 9 |
| 33 | O 15 | 0.0115 0.0130 0.0099 | 4.28 | 20.173 | 9 |
| 34 | O 43 | −0.0143 0.0139 0.0000 | 4.31 | 20.622 | 10 |
| 35 | O 43 | 0.0158 0.0067 −0.0103 | 3.10 | 16.040 | 9 |
| 36 | O 43 | 0.0115 0.0130 0.0099 | 4.43 | 19.903 | 10 |
| 37 | Al 57 | −0.0143 0.0139 0.0000 | 4.25 | 20.476 | 10 |
| 38 | Al 57 | 0.0158 0.0067 −0.0103 | 4.16 | 21.010 | 9 |
| 39 | Al 57 | 0.0115 0.0130 0.0099 | 4.33 | 20.304 | 10 |
| 40 | Al 64 | −0.0143 0.0139 0.0000 | 4.18 | 20.050 | 10 |
| 41 | Al 64 | 0.0158 0.0067 −0.0103 | 4.20 | 20.749 | 9 |
| 42 | Al 64 | 0.0115 0.0130 0.0099 | 4.42 | 20.885 | 9 |
| 43 | Hg 85 | −0.0143 0.0139 0.0000 | 8.01 | 39.644 | 9 |
| 44 | Hg 85 | 0.0158 0.0067 −0.0103 | 2.23 | 10.707 | 9 |
| 45 | Hg 85 | 0.0115 0.0130 0.0099 | 1.24 | 5.731 | 9 |
| 46 | Hg 92 | −0.0143 0.0139 0.0000 | 1.25 | 5.770 | 9 |
| 47 | Hg 92 | 0.0158 0.0067 −0.0103 | 5.39 | 26.479 | 9 |
| 48 | Hg 92 | 0.0115 0.0130 0.0099 | 7.14 | 35.241 | 9 |

## The run that the report quotes

```
DAV:   4    -0.144053731841E+04    0.26855E-02   -0.60962E-02  1272   0.976E-01    0.731E-01
DAV:   5    -0.144053831062E+04   -0.99221E-03   -0.33731E-03  1344   0.191E-01    0.127E-01
DAV:   6    -0.144053828160E+04    0.29017E-04   -0.39238E-04  1288   0.625E-02    0.102E-01
DAV:   7    -0.144053849907E+04   -0.21747E-03   -0.52176E-05  1224   0.207E-02    0.726E-02
DAV:   8    -0.144053842726E+04    0.71816E-04   -0.36417E-05  1160   0.200E-02    0.691E-03
DAV:   9    -0.144053842424E+04    0.30177E-05   -0.20439E-06   608   0.602E-03    0.382E-03
DAV:  10    -0.144053842405E+04    0.18996E-06   -0.12944E-06   584   0.484E-03
   1 F= -.14405384E+04 E0= -.14405384E+04  d E =-.205787E-41
```

```
  FREE ENERGIE OF THE ION-ELECTRON SYSTEM (eV)
  ---------------------------------------------------
  free  energy   TOTEN  =     -1440.53842405 eV

  energy  without entropy=    -1440.53842405  energy(sigma->0) =    -1440.53842405
 POSITION                                       TOTAL-FORCE (eV/Angst)
 -----------------------------------------------------------------------------------
      2.19155    -11.88965     -2.49884         0.006116     -0.009652     -0.019218
     -6.48632    -11.88965      3.13386         0.000571     -0.009813     -0.021334
     -6.48632     -8.19964      3.13386         0.000141     -0.007355     -0.020349
     -6.48632     -4.50963      3.13386         0.001861     -0.009019     -0.007812
      1.11507     -8.19964      3.12449         0.005138     -0.009628     -0.019373
     -5.40985    -11.88965     -2.48947         0.003152     -0.007648     -0.021241
     -5.40985     -8.19964     -2.48947         0.006392     -0.009387     -0.031365
     -5.94809    -15.78544      0.32220         0.008909     -0.004309      0.001497
     -5.94809    -12.09542      0.32220         0.004023     -0.000202     -0.000043
     -5.94809     -8.40541      0.32220         0.004355     -0.001440     -0.001080
     -5.94809     -4.71540      0.32220         0.004670     -0.002059      0.003803
      1.65331     -8.40541      0.31283         0.001994     -0.002270      0.000859
      1.65331     -4.71540      0.31283         0.000230      0.002402      0.000620
     -4.87162     -8.40541     -5.30113         0.332506     -0.202642      0.056798
    -11.06611     -8.30251      0.80704        -0.021290      0.010604     -0.005491
     -3.46471    -11.99252      0.79767        -0.022380      0.013235     -0.007752
     -3.46471     -8.30251      0.79767        -0.023149      0.015995     -0.008294
     -3.46471     -4.61250      0.79767        -0.021693      0.014099     -0.005663
      4.13669     -8.30251      0.78829        -0.030275      0.005376     -0.002058
     -2.38824    -11.99252     -4.82566        -0.030891      0.023401     -0.003712
    -11.06611    -11.99252      0.80704        -0.037036      0.016106     -0.008305
     -1.11507     -6.56041     -3.12449        -0.005558      0.008591      0.018966
     -9.79294     -6.56041      2.50821        -0.000026      0.008826      0.021179
     -2.19155    -10.25042      2.49884         0.000376      0.009056      0.008870
     -2.19155     -6.56041      2.49884        -0.003027      0.010703      0.019168
     -8.71647    -10.25042     -3.11512        -0.000805      0.008782      0.020937
     -1.11507    -13.94043     -3.12449        -0.004166      0.009491      0.032520
     -1.11507    -10.25042     -3.12449        -0.005986      0.010931      0.019919
     -1.65331     -6.35463     -0.31283        -0.004891      0.003230     -0.001935
     -1.65331     -2.66462     -0.31283        -0.000292     -0.001025     -0.000372
     -2.72978    -10.04464      5.31050         0.291061     -0.181591      0.047992
     -9.25471    -13.73465     -0.30346        -0.008687      0.005742     -0.001175
     -9.25471    -10.04464     -0.30346        -0.006969      0.001319     -0.000924
     -1.65331    -13.73465     -0.31283        -0.004413      0.001133      0.001860
     -1.65331    -10.04464     -0.31283        -0.004675      0.001860     -0.002804
     -4.13669     -6.45753     -0.78829         0.022137     -0.015117      0.004519
      3.46471    -10.14755     -0.79767         0.023325     -0.017932      0.006520
      3.46471     -6.45753     -0.79767         0.007350     -0.012407      0.003669
     -5.21316     -6.45753      4.83504         0.013823     -0.004923      0.008388
    -11.73809    -10.14755     -0.77892         0.014167     -0.023227      0.010222
     -4.13669    -13.83756     -0.78829         0.023080     -0.014397      0.006199
     -4.13669    -10.14755     -0.78829         0.021485     -0.012450      0.003783
     -2.92647     -4.61253     -2.01400         0.002434     -0.009051     -0.027560
     -4.00295    -11.99255      3.60933        -0.004350     -0.014741     -0.032857
     -4.00295     -8.30254      3.60933        -0.005791      0.002479     -0.031352
     -4.00295     -4.61253      3.60933        -0.001973     -0.005246     -0.025048
     -2.92647    -15.68256     -2.01400         0.000064     -0.010472     -0.023753
     -2.92647    -11.99255     -2.01400        -0.000787     -0.003495     -0.026658
     -2.92647     -8.30254     -2.01400        -0.000784     -0.005527     -0.029906
     -3.59845     -6.45750     -3.59996        -0.006602     -0.001816      0.020195
     -4.67492    -13.83753      2.02337         0.000686      0.003985      0.025738
     -4.67492    -10.14752      2.02337        -0.002852      0.007369      0.023560
     -4.67492     -6.45750      2.02337        -0.002703      0.009539      0.026392
     -4.67492     -2.76749      2.02337        -0.001869      0.002485      0.029481
     -3.59845    -13.83753     -3.59996        -0.003985      0.007754      0.028402
     -3.59845    -10.14752     -3.59996        -0.007847      0.015429      0.021805
    -10.72565    -10.14725      0.87243         0.009305      0.001801     -0.011356
     -3.12425    -13.83726      0.86306         0.000221     -0.002030     -0.014517
     -3.12425    -10.14725      0.86306         0.004731     -0.004764     -0.007109
     -3.12425     -6.45724      0.86306         0.003058     -0.005451     -0.011488
     -3.12425     -2.76723      0.86306        -0.001697      0.002802     -0.013702
      4.47715     -6.45724      0.85368         0.044138     -0.011230     -0.033474
     -2.04778    -10.14725     -4.76027         0.011269     -0.014728     -0.013233
    -12.61678     -8.30225      1.96735        -0.006524      0.001556     -0.010375
     -5.01538    -11.99226      1.95798         0.000779     -0.004315     -0.004628
     -5.01538     -8.30225      1.95798         0.002057     -0.008216     -0.005398
     -5.01538     -4.61224      1.95798         0.002402     -0.005156     -0.013279
      2.58601     -8.30225      1.94861         0.000675     -0.002835     -0.011714
     -3.93891    -11.99226     -3.66535         0.003154     -0.012061     -0.008089
     -3.93891     -8.30225     -3.66535         0.027823     -0.010319      0.027007
     -4.47715     -4.61279     -0.85368        -0.004364      0.006246      0.011116
      3.12425     -8.30280     -0.86306         0.004771      0.009959      0.014225
     -5.55362     -8.30280      4.76964         0.006722     -0.006525      0.012363
    -12.07855    -11.99281     -0.84431         0.040413     -0.003158     -0.007986
     -4.47715    -15.68282     -0.85368        -0.006262      0.011024      0.011925
     -4.47715    -11.99281     -0.85368        -0.001513      0.002777      0.014179
     -4.47715     -8.30280     -0.85368         0.000268      0.003460      0.018473
     -2.58601     -6.45780     -1.94861         0.003964      0.006410      0.012795
      5.01538    -10.14781     -1.95798        -0.003316      0.012285      0.007099
     -3.66249    -10.14781      3.67472         0.030416      0.000599      0.044086
     -3.66249     -6.45780      3.67472         0.006392     -0.001343      0.009269
    -10.18741    -10.14781     -1.93924         0.003808      0.007948      0.005720
     -2.58601    -13.83782     -1.94861         0.005583      0.005571      0.004130
     -2.58601    -10.14781     -1.94861         0.005180      0.002545      0.012077
      0.01435     -0.01393     -0.00002        -0.679930      0.438358     -0.114147
     -7.60140    -14.76004      0.00937        -0.004133     -0.012254     -0.000484
     -7.60140    -11.07003      0.00937         0.001777     -0.002179      0.000631
     -7.60140     -7.38002      0.00937        -0.000902      0.001026     -0.000831
     -0.00000    -11.07003     -0.00000        -0.001193      0.001027     -0.000757
      0.00000     -7.38002      0.00000         0.001894     -0.001946      0.000707
     -0.00000     -3.69001      0.00000        -0.003987     -0.012645     -0.000522
      0.53824    -12.91504     -2.81166        -0.007573     -0.004148     -0.008931
      0.53824     -9.22503     -2.81166         0.001388     -0.000354     -0.000079
     -8.13963     -9.22503      2.82104         0.001190     -0.000300      0.000104
     -8.13963     -5.53502      2.82104        -0.007489     -0.004021     -0.009043
     -0.53824     -9.22503      2.81166        -0.008925     -0.002508      0.004049
     -0.53824     -5.53502      2.81166        -0.000690     -0.001664      0.000618
     -7.06316     -9.22503     -2.80229        -0.009177     -0.002328      0.004141
 -----------------------------------------------------------------------------------
    total drift:                               -0.000252      0.000076     -0.000076
```

## Frequencies at the wave vectors that the supercell holds, in THz

(0.143, 0.429, 0.286): 1.64 1.69 2.14 2.35 2.94 3.58 5.51 5.85 7.03 7.14 8.54 8.88 9.12 9.96 10.11 10.87 11.96 12.35 12.67 13.09 13.30 13.48 13.73 13.84 14.98 15.03 15.19 15.96 16.72 16.89 17.20 17.48 18.24 18.83 20.35 21.48 21.98 22.20 22.97 23.19 23.56 24.10

(−0.286, 0.143, 0.429): 1.81 1.89 2.04 2.41 2.66 3.50 5.27 6.03 6.91 8.08 9.14 9.36 9.54 9.99 10.40 10.67 11.26 12.02 12.38 13.41 13.61 13.71 13.76 14.43 14.55 15.17 15.62 16.23 16.44 16.68 16.98 17.43 18.00 19.05 20.39 21.58 21.74 22.27 22.28 22.79 23.69 25.20

(−0.429, −0.286, 0.143): 1.84 1.84 2.29 2.38 3.60 3.80 7.17 7.56 7.97 8.19 8.73 8.75 9.87 10.19 11.37 11.41 12.17 12.52 12.78 12.99 13.39 13.63 13.69 14.25 14.62 15.12 15.35 15.77 16.10 16.42 17.61 17.80 18.00 18.50 20.96 21.11 21.61 21.74 22.62 23.00 23.90 24.52

Further known sources of error: the phonons' missing dipole–dipole term.
